# A pull to the peak of the stress for F1-1: Ca3Cr2Ga2O3F18

Its self-consistent runs, the preliminary ones and those for corrections included. Energies and band edges depend on the program, functional, cutoff and k-points. A gap that is reported also takes in k-points off these meshes
| Program | Functional | Cutoff (eV) | Cell | Å³/atom | k-points | Energy (eV) | Band edges on its mesh (eV) | Pressure (GPa) | Largest force (eV/Å) |
| --- | --- | --- | --- | --- | --- | --- | --- | --- | --- |
| Our DFT code | r2scan+rvv10 (spin) | 500 | Ca6Ga4Cr4O6F36 | 13.604 | 10 | −72207.77340 | 3.2577 4.4366 | −0.218 | 0.2030 |
| Our DFT code | r2scan+rvv10 (spin) | 500 | Ca6Ga4Cr4O6F36 | 13.594 | 10 | −72207.78048 | 3.2409 4.4540 | 0.001 | 0.0023 |
| Our DFT code | r2scan+rvv10 (spin) | 500 | Ca6Ga4Cr4O6F36 | 13.594 | 31 | −72207.78052 | 3.2408 4.4541 | 0.001 | 0.0023 |
| Our DFT code | r2scan+rvv10 (spin) | 500 | Ca6Ga4Cr4O6F36 | 13.653 | 13 | −72207.77184 | 3.1991 4.4007 | −0.153 | 0.0013 |
| Our DFT code | r2scan+rvv10 (spin) | 500 | Ca6Ga4Cr4O6F36 | 13.790 | 13 | −72207.75421 | 3.1016 4.2833 | −0.530 | 0.0013 |
| Our DFT code | r2scan+rvv10 (spin) | 500 | Ca6Ga4Cr4O6F36 | 13.790 | 13 | −72207.75496 | 3.1005 4.2836 | −0.560 | 0.0026 |
| Our DFT code | r2scan+rvv10 (spin) | 500 | Ca6Ga4Cr4O6F36 | 13.653 | 13 | −72207.75923 | 3.2018 4.3933 | −0.193 | 0.0012 |
| Our DFT code | r2scan+rvv10 (spin) | 500 | Ca6Ga4Cr4O6F36 | 13.653 | 13 | −72207.76562 | 3.2032 4.3979 | −0.191 | 0.0007 |
| Our DFT code | r2scan+rvv10 (spin) | 500 | Ca6Ga4Cr4O6F36 | 13.653 | 13 | −72207.77003 | 3.1970 4.3896 | −0.047 | 0.0014 |
| Our DFT code | r2scan+rvv10 (spin) | 500 | Ca6Ga4Cr4O6F36 | 13.650 | 13 | −72207.77289 | 3.2003 4.3995 | −0.104 | 0.0020 |
| Our DFT code | r2scan+rvv10 (spin) | 500 | Ca6Ga4Cr4O6F36 | 13.809 | 13 | −72207.68783 | 3.0870 4.2605 | −0.317 | 0.0109 |
| Our DFT code | r2scan+rvv10 (spin) | 500 | Ca6Ga4Cr4O6F36 | 13.809 | 13 | −72207.68855 | 3.0853 4.2620 | −0.320 | 0.0012 |
| Our DFT code | r2scan+rvv10 (spin) | 500 | Ca6Ga4Cr4O6F36 | 13.793 | 13 | −72207.69002 | 3.0969 4.2792 | −0.269 | 0.0018 |
| Our DFT code | r2scan+rvv10 (spin) | 500 | Ca6Ga4Cr4O6F36 | 13.794 | 13 | −72207.69002 | 3.0968 4.2785 | −0.268 | 0.0015 |
| Our DFT code | r2scan+rvv10 (spin) | 500 | Ca6Ga4Cr4O6F36 | 13.705 | 13 | −72207.75093 | 3.1615 4.3482 | −0.205 | 0.0020 |
| Our DFT code | r2scan+rvv10 (spin) | 500 | Ca6Ga4Cr4O6F36 | 13.758 | 13 | −72207.71554 | 3.1244 4.2998 | −0.301 | 0.0009 |
| Our DFT code | r2scan+rvv10 (spin) | 500 | Ca6Ga4Cr4O6F36 | 13.760 | 13 | −72207.71566 | 3.1224 4.2964 | −0.300 | 0.0009 |
| Our DFT code | r2scan+rvv10 (spin) | 500 | Ca6Ga4Cr4O6F36 | 13.814 | 13 | −72207.68839 | 3.0818 4.2557 | −0.316 | 0.0033 |
| Our DFT code | r2scan+rvv10 (spin) | 500 | Ca6Ga4Cr4O6F36 | 13.814 | 13 | −72207.68840 | 3.0815 4.2566 | −0.313 | 0.0013 |
| Our DFT code | r2scan+rvv10 (spin) | 500 | Ca6Ga4Cr4O6F36 | 13.796 | 13 | −72207.69005 | 3.0949 4.2763 | −0.271 | 0.0014 |
| Our DFT code | r2scan+rvv10 (spin) | 500 | Ca6Ga4Cr4O6F36 | 13.795 | 13 | −72207.69005 | 3.0960 4.2778 | −0.268 | 0.0009 |
| Our DFT code | r2scan+rvv10 (spin) | 500 | Ca6Ga4Cr4O6F36 | 13.733 | 13 | −72207.73496 | 3.1417 4.3219 | −0.253 | 0.0023 |
| Our DFT code | r2scan+rvv10 (spin) | 500 | Ca6Ga4Cr4O6F36 | 13.778 | 13 | −72207.69282 | 3.1111 4.2832 | −0.321 | 0.0012 |
| Our DFT code | r2scan+rvv10 (spin) | 500 | Ca6Ga4Cr4O6F36 | 13.786 | 13 | −72207.69339 | 3.1055 4.2735 | −0.336 | 0.0012 |
